# A search for the easiest hydrolysis for S1: Fe5Pd4O2F14

Its self-consistent runs, the preliminary ones and those for corrections included. Energies and band edges depend on the cutoff and k-points, and different programs and functionals share no zero
| Program | Functional | Cutoff (eV) | Cell | Å³/atom | k-points | Energy (eV) | Pressure (GPa) | Largest force (eV/Å) |
| --- | --- | --- | --- | --- | --- | --- | --- | --- |
| VASP | r2scan+rvv10 (spin) | 500 | Fe2F6 | 12.283 | 13 | −67.98417 |  | 0.0476 |
| VASP | r2scan+rvv10 (spin) | 600 | Fe2F6 | 11.911 | 10 | −68.11829 | 0.034 | 0.0013 |
| VASP | r2scan+rvv10 | 500 | Fe2F6 | 11.911 | 13 | −63.11593 |  | 0.6662 |
| VASP | r2scan+rvv10 (spin) | 500 | Fe2F6 | 11.911 | 13 | −67.98976 |  | 0.0117 |
| VASP | r2scan+rvv10 (spin) | 500 | Fe2F6 | 11.911 | 13 | −68.33191 |  | 0.1172 |
| VASP | r2scan+rvv10 (spin) | 500 | Fe4F12 | 11.911 | 16 | −136.20739 |  | 0.1313 |
| VASP | r2scan+rvv10 (spin) | 500 | Fe4F12 | 11.911 | 8 | −136.34126 |  | 0.2055 |
| VASP | r2scan+rvv10 (spin) | 500 | Fe4F12 | 11.911 | 16 | −136.43493 |  | 0.1379 |
| VASP | r2scan+rvv10 (spin) | 600 | Fe2F6 | 11.903 | 10 | −68.47460 | 0.034 | 0.0002 |
| VASP | r2scan+rvv10 (spin) | 500 | Pd2O2 | 12.539 | 18 | −56.13627 |  | 0.0000 |
| VASP | r2scan+rvv10 | 600 | Pd2O2 | 12.369 | 24 | −56.15381 | 0.167 | 0.0000 |
| VASP | r2scan+rvv10 (spin) | 500 | Pd2O2 | 12.369 | 40 | −56.13822 |  | 0.0000 |
| VASP | r2scan+rvv10 | 500 | Pd2O2 | 12.369 | 40 | −56.13822 |  | 0.0000 |
| VASP | r2scan+rvv10 (spin) | 500 | Pd4O4 | 12.369 | 20 | −112.27782 |  | 0.0000 |
| VASP | r2scan+rvv10 | 600 | Pd2O2 | 12.369 | 216 | −56.14972 | 0.126 | 0.0000 |
| VASP | r2scan+rvv10 (spin) | 500 | Fe2O2F2 | 11.070 | 20 | −59.67474 |  | 0.0543 |
| VASP | r2scan+rvv10 (spin) | 600 | Fe2O2F2 | 11.113 | 20 | −59.81402 | −0.053 | 0.0079 |
| VASP | r2scan+rvv10 (spin) | 600 | Fe2O2F2 | 11.113 | 84 | −59.81420 | −0.039 | 0.0099 |
| VASP | r2scan+rvv10 | 500 | Fe2O2F2 | 11.113 | 35 | −56.59176 |  | 0.9421 |
| VASP | r2scan+rvv10 (spin) | 500 | Fe2O2F2 | 11.113 | 35 | −59.67862 |  | 0.0067 |
| VASP | r2scan+rvv10 (spin) | 500 | Fe2O2F2 | 11.113 | 35 | −60.29826 |  | 0.7061 |
| VASP | r2scan+rvv10 (spin) | 500 | Fe4O4F4 | 11.113 | 26 | −120.42319 |  | 0.6860 |
| VASP | r2scan+rvv10 (spin) | 500 | Fe4O4F4 | 11.113 | 22 | −120.48894 |  | 0.7746 |
| VASP | r2scan+rvv10 (spin) | 500 | Fe4O4F4 | 11.113 | 26 | −120.40115 |  | 0.7090 |
| VASP | r2scan+rvv10 (spin) | 500 | Fe4O4F4 | 11.113 | 22 | −119.51899 |  | 0.0749 |
| VASP | r2scan+rvv10 (spin) | 500 | Fe4O4F4 | 11.113 | 26 | −120.40411 |  | 0.7152 |
| VASP | r2scan+rvv10 (spin) | 500 | Fe4O4F4 | 11.113 | 24 | −120.39147 |  | 0.7727 |
| VASP | r2scan+rvv10 (spin) | 600 | Fe2O2F2 | 10.780 | 16 | −60.51371 | 0.125 | 0.0060 |
| VASP | r2scan+rvv10 (spin) | 600 | Fe4O4F4 | 10.821 | 10 | −120.92283 | 0.046 | 0.0096 |
| VASP | r2scan+rvv10 | 600 | O1H2 | 650.000 | 1 | −15.06425 | −0.002 | 0.0013 |
| VASP | r2scan+rvv10 | 600 | O1H2 | 650.000 | 1 | −15.06427 | −0.002 | 0.0012 |
| VASP | r2scan+rvv10 | 600 | F1H1 | 975.000 | 1 | −9.02222 | 0.001 | 0.0003 |
| VASP | r2scan+rvv10 | 600 | F1H1 | 975.000 | 1 | −9.02222 | 0.001 | 0.0004 |
| VASP | r2scan+rvv10 (spin) | 500 | Fe2H2O4 | 8.320 | 20 | −71.53694 |  | 0.0979 |
| VASP | r2scan+rvv10 (spin) | 600 | Fe2H2O4 | 8.322 | 20 | −71.67194 | −0.087 | 0.0086 |
| VASP | r2scan+rvv10 (spin) | 600 | Fe2H2O4 | 8.322 | 84 | −71.67266 | −0.097 | 0.0071 |
| VASP | r2scan+rvv10 | 500 | Fe2H2O4 | 8.322 | 36 | −68.78010 |  | 0.9338 |
| VASP | r2scan+rvv10 (spin) | 500 | Fe2H2O4 | 8.322 | 36 | −71.53951 |  | 0.0467 |
| VASP | r2scan+rvv10 (spin) | 500 | Fe2H2O4 | 8.322 | 36 | −72.09621 |  | 0.3362 |
| VASP | r2scan+rvv10 (spin) | 500 | Fe4H4O8 | 8.322 | 26 | −143.74777 |  | 0.3577 |
| VASP | r2scan+rvv10 (spin) | 500 | Fe4H4O8 | 8.322 | 22 | −143.39495 |  | 0.2224 |
| VASP | r2scan+rvv10 (spin) | 500 | Fe4H4O8 | 8.322 | 22 | −143.97231 |  | 0.5193 |
| VASP | r2scan+rvv10 (spin) | 500 | Fe4H4O8 | 8.322 | 25 | −143.68583 |  | 0.4404 |
| VASP | r2scan+rvv10 (spin) | 500 | Fe2H2O4 | 8.322 | 36 | −71.53782 |  | 0.0467 |
| VASP | r2scan+rvv10 (spin) | 500 | Fe4H4O8 | 8.322 | 26 | −143.73523 |  | 0.3817 |
| VASP | r2scan+rvv10 (spin) | 600 | Fe2H2O4 | 8.154 | 16 | −72.27920 | −0.005 | 0.0033 |
| VASP | r2scan+rvv10 (spin) | 500 | Fe2F6 | 13.007 | 13 | −67.94432 |  | 0.0403 |
| VASP | r2scan+rvv10 (spin) | 600 | Fe2F6 | 11.833 | 6 | −68.11519 | 0.335 | 0.0170 |
| VASP | r2scan+rvv10 | 500 | Fe2F6 | 11.833 | 13 | −63.15313 |  | 0.6642 |
| VASP | r2scan+rvv10 (spin) | 500 | Fe2F6 | 11.833 | 13 | −67.98854 |  | 0.0379 |
| VASP | r2scan+rvv10 (spin) | 500 | Fe2F6 | 11.833 | 13 | −68.33250 |  | 0.1039 |
| VASP | r2scan+rvv10 (spin) | 500 | Fe4F12 | 11.833 | 16 | −136.20211 |  | 0.1257 |
| VASP | r2scan+rvv10 (spin) | 500 | Fe4F12 | 11.833 | 8 | −136.34393 |  | 0.2135 |
| VASP | r2scan+rvv10 (spin) | 500 | Fe4F12 | 11.833 | 16 | −136.43116 |  | 0.1335 |
| VASP | r2scan+rvv10 (spin) | 600 | Fe2F6 | 11.918 | 10 | −68.47501 | 0.010 | 0.0039 |
